# A search for the first reaction for Eu: Yb8Sm4Eu15

Its self-consistent runs, the preliminary ones and those for corrections included. Energies and band edges depend on the program, functional, cutoff and k-points. VASP's pressures are less well converged than its energies
| Program | Functional | Cutoff (eV) | Cell | Å³/atom | k-points | Energy (eV) | Pressure (GPa) | Largest force (eV/Å) |
| --- | --- | --- | --- | --- | --- | --- | --- | --- |
| VASP | r2scan+rvv10 (spin) | 500 | Mg4O8 | 9.434 | 8 | −85.56784 |  | 0.1088 |
| VASP | r2scan+rvv10 | 600 | Mg4O8 | 9.289 | 6 | −85.58660 | 0.085 | 0.0065 |
| VASP | r2scan+rvv10 | 600 | Mg4O8 | 9.289 | 22 | −85.58614 | 0.089 | 0.0067 |
| VASP | r2scan+rvv10 (spin) | 500 | Mg1O1 | 9.263 | 16 | −15.89598 |  | 0.0000 |
| VASP | r2scan+rvv10 | 600 | Mg1O1 | 9.173 | 16 | −15.89379 | 0.041 | 0.0000 |
| VASP | r2scan+rvv10 | 600 | Mg1O1 | 9.173 | 47 | −15.89402 | 0.042 | 0.0000 |
| VASP | r2scan+rvv10 (spin) | 500 | Mg12O12 | 9.341 | 7 | −189.66485 |  | 0.0317 |
| VASP | r2scan+rvv10 | 600 | Mg12O12 | 9.227 | 6 | −189.64492 | 0.024 | 0.0032 |
| VASP | r2scan+rvv10 | 600 | Mg12O12 | 9.227 | 14 | −189.64770 | 0.016 | 0.0028 |
| VASP | r2scan+rvv10 (spin) | 500 | Mg8O8 | 9.372 | 8 | −126.07959 |  | 0.0653 |
| VASP | r2scan+rvv10 | 600 | Mg8O8 | 9.251 | 8 | −126.07333 | 0.035 | 0.0068 |
| VASP | r2scan+rvv10 | 600 | Mg8O8 | 9.251 | 21 | −126.07379 | 0.041 | 0.0067 |
| VASP | r2scan+rvv10 (spin) | 500 | Eu1Mg1 | 31.879 | 18 | −43.11818 |  | 0.0000 |
| VASP | r2scan+rvv10 (spin) | 600 | Eu1Mg1 | 31.975 | 36 | −43.10322 | −0.050 | 0.0000 |
| VASP | r2scan+rvv10 (spin) | 500 | Eu2Mg2 | 31.975 | 39 | −86.15404 |  | 0.0000 |
| VASP | r2scan+rvv10 (spin) | 500 | Eu1Mg1 | 31.975 | 75 | −43.09103 |  | 0.0000 |
| VASP | r2scan+rvv10 (spin) | 500 | Eu2Mg2 | 31.975 | 42 | −86.35458 |  | 0.0000 |
| VASP | r2scan+rvv10 (spin) | 500 | Eu2Mg2 | 31.975 | 42 | −86.18825 |  | 0.0000 |
| VASP | r2scan+rvv10 (spin) | 500 | Eu2Mg2 | 31.975 | 69 | −86.19880 |  | 0.0000 |
| VASP | r2scan+rvv10 (spin) | 500 | Eu1Mg1 | 31.975 | 75 | −43.09258 |  | 0.0000 |
| VASP | r2scan+rvv10 (spin) | 500 | Eu2Mg2 | 31.975 | 74 | −86.33569 |  | 0.0000 |
| VASP | r2scan+rvv10 (spin) | 500 | Eu1Mg1 | 31.975 | 90 | −43.09091 |  | 0.0000 |
| VASP | r2scan+rvv10 (spin) | 600 | Eu2Mg2 | 31.975 | 100 | −86.38186 | −0.220 | 0.0000 |
| VASP | r2scan+rvv10 (spin) | 500 | Eu1O1 | 15.911 | 10 | −50.95760 |  | 0.0000 |
| VASP | r2scan+rvv10 (spin) | 600 | Eu1O1 | 15.782 | 29 | −50.96877 | −0.071 | 0.0000 |
| VASP | r2scan+rvv10 (spin) | 500 | Eu2O2 | 15.782 | 32 | −101.82188 |  | 0.0000 |
| VASP | r2scan+rvv10 (spin) | 500 | Eu1O1 | 15.782 | 22 | −50.95423 |  | 0.0000 |
| VASP | r2scan+rvv10 (spin) | 500 | Eu2O2 | 15.782 | 35 | −101.80615 |  | 0.0000 |
| VASP | r2scan+rvv10 (spin) | 500 | Eu1O1 | 15.782 | 29 | −50.95455 |  | 0.0000 |
| VASP | r2scan+rvv10 (spin) | 500 | Eu4O4 | 15.782 | 21 | −203.59607 |  | 0.0000 |
| VASP | r2scan+rvv10 (spin) | 500 | Eu4O4 | 15.782 | 24 | −203.73486 |  | 0.1062 |
| VASP | r2scan+rvv10 (spin) | 600 | Eu1O1 | 15.782 | 120 | −50.96884 | −0.204 | 0.0000 |
| VASP | r2scan+rvv10 (spin) | 500 | Eu5Mg1 | 37.885 | 6 | −198.75785 |  | 0.0089 |
| VASP | r2scan+rvv10 (spin) | 600 | Eu5Mg1 | 36.585 | 12 | −198.88087 | −0.103 | 0.0025 |
| VASP | r2scan+rvv10 (spin) | 500 | Eu5Mg1 | 36.585 | 20 | −198.25193 |  | 0.1702 |
| VASP | r2scan+rvv10 (spin) | 500 | Eu5Mg1 | 36.585 | 20 | −198.81075 |  | 0.0002 |
| VASP | r2scan+rvv10 (spin) | 500 | Eu5Mg1 | 36.585 | 52 | −198.17209 |  | 0.1568 |
| VASP | r2scan+rvv10 (spin) | 500 | Eu5Mg1 | 36.585 | 36 | −198.32302 |  | 0.1610 |
| VASP | r2scan+rvv10 (spin) | 500 | Eu10Mg2 | 36.585 | 12 | −397.22917 |  | 0.3312 |
| VASP | r2scan+rvv10 (spin) | 500 | Eu10Mg2 | 36.585 | 12 | −396.87388 |  | 0.2858 |
| VASP | r2scan+rvv10 (spin) | 600 | Eu5Mg1 | 36.585 | 28 | −198.88421 | −0.105 | 0.0037 |
| VASP | r2scan+rvv10 (spin) | 500 | Eu3Mg1O1 | 26.370 | 6 | −133.00150 |  | 0.0000 |
| VASP | r2scan+rvv10 (spin) | 600 | Eu3Mg1O1 | 26.123 | 8 | −133.03925 | −0.098 | 0.0000 |
| VASP | r2scan+rvv10 (spin) | 500 | Eu3Mg1O1 | 26.123 | 39 | −132.72292 |  | 0.0000 |
| VASP | r2scan+rvv10 (spin) | 500 | Eu3Mg1O1 | 26.123 | 19 | −132.99093 |  | 0.0000 |
| VASP | r2scan+rvv10 (spin) | 500 | Eu6Mg2O2 | 26.123 | 20 | −265.87926 |  | 0.0000 |
| VASP | r2scan+rvv10 (spin) | 500 | Eu6Mg2O2 | 26.123 | 24 | −265.45069 |  | 0.0530 |
| VASP | r2scan+rvv10 (spin) | 600 | Eu3Mg1O1 | 26.123 | 28 | −133.03263 | −0.499 | 0.0000 |
| VASP | r2scan+rvv10 (spin) | 500 | Eu4Mg1 | 38.715 | 6 | −159.91577 |  | 0.0573 |
| VASP | r2scan+rvv10 (spin) | 600 | Eu4Mg1 | 36.433 | 10 | −159.93873 | 0.012 | 0.0075 |
| VASP | r2scan+rvv10 (spin) | 500 | Eu4Mg1 | 36.433 | 21 | −159.28359 |  | 0.2590 |
| VASP | r2scan+rvv10 (spin) | 500 | Eu4Mg1 | 36.433 | 21 | −159.88542 |  | 0.0084 |
| VASP | r2scan+rvv10 (spin) | 500 | Eu4Mg1 | 36.433 | 21 | −159.91744 |  | 0.3280 |
| VASP | r2scan+rvv10 (spin) | 500 | Eu4Mg1 | 36.433 | 21 | −159.54268 |  | 0.6663 |
| VASP | r2scan+rvv10 (spin) | 500 | Eu8Mg2 | 36.433 | 22 | −318.70438 |  | 0.3456 |
| VASP | r2scan+rvv10 (spin) | 500 | Eu4Mg1 | 36.433 | 22 | −159.87831 |  | 0.0167 |
| VASP | r2scan+rvv10 (spin) | 500 | Eu8Mg2 | 36.433 | 15 | −319.83517 |  | 0.3050 |
| VASP | r2scan+rvv10 (spin) | 500 | Eu8Mg2 | 36.433 | 15 | −319.74305 |  | 0.0522 |
| VASP | r2scan+rvv10 (spin) | 500 | Eu8Mg2 | 36.433 | 22 | −318.61003 |  | 0.2516 |
| VASP | r2scan+rvv10 (spin) | 600 | Eu4Mg1 | 36.954 | 10 | −160.01307 | 0.010 | 0.0125 |
| VASP | r2scan+rvv10 (spin) | 600 | Eu8Mg2 | 36.963 | 9 | −320.01263 | 0.003 | 0.0144 |
| VASP | r2scan+rvv10 (spin) | 600 | Eu4Mg1 | 36.954 | 35 | −160.01616 | −0.042 | 0.0276 |
| VASP | r2scan+rvv10 (spin) | 600 | Eu8Mg2 | 36.963 | 25 | −320.00788 | −0.120 | 0.0061 |
| VASP | r2scan+rvv10 (spin) | 500 | Eu3Mg1 | 36.148 | 15 | −121.02838 |  | 0.0475 |
| VASP | r2scan+rvv10 (spin) | 600 | Eu3Mg1 | 35.444 | 15 | −121.07739 | 0.039 | 0.0021 |
| VASP | r2scan+rvv10 (spin) | 500 | Eu3Mg1 | 35.444 | 34 | −120.78081 |  | 0.1522 |
| VASP | r2scan+rvv10 (spin) | 500 | Eu3Mg1 | 35.444 | 34 | −121.01329 |  | 0.0139 |
| VASP | r2scan+rvv10 (spin) | 500 | Eu3Mg1 | 35.444 | 50 | −120.62430 |  | 0.1870 |
| VASP | r2scan+rvv10 (spin) | 500 | Eu6Mg2 | 35.444 | 24 | −241.45962 |  | 0.1016 |
| VASP | r2scan+rvv10 (spin) | 500 | Eu6Mg2 | 35.444 | 24 | −241.08246 |  | 0.1187 |
| VASP | r2scan+rvv10 (spin) | 500 | Eu6Mg2 | 35.444 | 39 | −241.10782 |  | 0.1060 |
| VASP | r2scan+rvv10 (spin) | 500 | Eu3Mg1 | 35.444 | 48 | −121.00834 |  | 0.0240 |
| VASP | r2scan+rvv10 (spin) | 500 | Eu6Mg2 | 35.444 | 39 | −241.55851 |  | 0.3005 |
| VASP | r2scan+rvv10 (spin) | 500 | Eu6Mg2 | 35.444 | 32 | −241.41499 |  | 0.1688 |
| VASP | r2scan+rvv10 (spin) | 500 | Eu3Mg1 | 35.444 | 42 | −121.00864 |  | 0.0222 |
| VASP | r2scan+rvv10 (spin) | 500 | Eu6Mg2 | 35.444 | 39 | −241.73737 |  | 0.2900 |
| VASP | r2scan+rvv10 (spin) | 500 | Eu3Mg1 | 35.444 | 48 | −121.01317 |  | 0.0264 |
| VASP | r2scan+rvv10 (spin) | 600 | Eu6Mg2 | 35.909 | 13 | −241.90689 | 0.037 | 0.0083 |
| VASP | r2scan+rvv10 (spin) | 600 | Eu3Mg1 | 35.444 | 162 | −121.05722 | 0.130 | 0.0295 |
| VASP | r2scan+rvv10 (spin) | 600 | Eu6Mg2 | 35.909 | 53 | −241.89530 | 0.009 | 0.0083 |
| VASP | r2scan+rvv10 (spin) | 500 | Eu2 | 42.290 | 18 | −77.83093 |  | 0.0816 |
| VASP | r2scan+rvv10 (spin) | 600 | Eu2 | 40.811 | 55 | −77.88333 | 0.049 | 0.0013 |
| VASP | r2scan+rvv10 (spin) | 500 | Eu2 | 40.811 | 98 | −77.67028 |  | 0.0051 |
| VASP | r2scan+rvv10 (spin) | 500 | Eu2 | 40.811 | 98 | −77.85205 |  | 0.0019 |
| VASP | r2scan+rvv10 (spin) | 500 | Eu4 | 40.811 | 78 | −155.45088 |  | 0.1411 |
| VASP | r2scan+rvv10 (spin) | 500 | Eu4 | 40.811 | 78 | −155.17650 |  | 0.1297 |
| VASP | r2scan+rvv10 (spin) | 500 | Eu4 | 40.811 | 73 | −155.68359 |  | 0.3041 |
| VASP | r2scan+rvv10 (spin) | 500 | Eu4 | 40.811 | 122 | −155.25104 |  | 0.2563 |
| VASP | r2scan+rvv10 (spin) | 600 | Eu4 | 40.545 | 18 | −155.80140 | −0.014 | 0.0038 |
| VASP | r2scan+rvv10 (spin) | 600 | Eu4 | 40.545 | 195 | −155.79493 | −0.072 | 0.0064 |
| VASP | r2scan+rvv10 (spin) | 500 | Eu4 | 42.185 | 10 | −155.66632 |  | 0.0000 |
| VASP | r2scan+rvv10 (spin) | 600 | Eu4 | 40.761 | 14 | −155.68299 | 0.015 | 0.0000 |
| VASP | r2scan+rvv10 (spin) | 500 | Eu4 | 40.761 | 20 | −155.41809 |  | 0.0000 |
| VASP | r2scan+rvv10 (spin) | 500 | Eu4 | 40.761 | 20 | −155.64191 |  | 0.0000 |
| VASP | r2scan+rvv10 (spin) | 500 | Eu8 | 40.761 | 26 | −310.96323 |  | 0.1400 |
| VASP | r2scan+rvv10 (spin) | 500 | Eu8 | 40.761 | 26 | −310.20944 |  | 0.0912 |
| VASP | r2scan+rvv10 (spin) | 500 | Eu4 | 40.761 | 20 | −155.65681 |  | 0.2921 |
| VASP | r2scan+rvv10 (spin) | 600 | Eu4 | 40.612 | 14 | −155.78002 | −0.144 | 0.0005 |
| VASP | r2scan+rvv10 (spin) | 600 | Eu4 | 40.612 | 72 | −155.76452 | −0.185 | 0.0116 |
